# A search for the first decomposition for F2-1: Ge2Bi3Sb3F32

Its self-consistent runs, the preliminary ones and those for corrections included. Energies and band edges depend on the cutoff and k-points, and different programs and functionals share no zero
| Program | Functional | Cutoff (eV) | Cell | Å³/atom | k-points | Energy (eV) | Pressure (GPa) | Largest force (eV/Å) |
| --- | --- | --- | --- | --- | --- | --- | --- | --- |
| VASP | r2scan+rvv10 (spin) | 500 | Sb4F20 | 16.117 | 7 | −214.91532 |  | 0.2556 |
| VASP | r2scan+rvv10 | 600 | Sb4F20 | 13.867 | 6 | −215.24905 | −0.118 | 0.0320 |
| VASP | r2scan+rvv10 | 600 | Sb4F20 | 13.797 | 6 | −215.25058 | 0.140 | 0.0032 |
| VASP | r2scan+rvv10 | 600 | Sb4F20 | 13.797 | 24 | −215.25056 | 0.412 | 0.0062 |
| VASP | r2scan+rvv10 (spin) | 500 | Bi2Ge2F14 | 14.236 | 8 | −229.93893 |  | 0.1703 |
| VASP | r2scan+rvv10 | 600 | Bi2Ge2F14 | 13.704 | 6 | −229.97059 | 0.041 | 0.0163 |
| VASP | r2scan+rvv10 | 600 | Bi2Ge2F14 | 13.704 | 28 | −229.97036 | 0.002 | 0.0164 |
| VASP | r2scan+rvv10 (spin) | 500 | Sb2Bi2F16 | 14.417 | 14 | −262.16200 |  | 0.1628 |
| VASP | r2scan+rvv10 | 600 | Sb2Bi2F16 | 14.295 | 7 | −262.17020 | 0.096 | 0.0370 |
| VASP | r2scan+rvv10 | 600 | Sb2Bi2F16 | 14.295 | 38 | −262.17056 | 0.316 | 0.0311 |
| VASP | r2scan+rvv10 (spin) | 500 | Sb1F5 | 14.772 | 11 | −53.83589 |  | 0.1006 |
| VASP | r2scan+rvv10 | 600 | Sb1F5 | 13.246 | 9 | −53.86921 | −0.037 | 0.0068 |
| VASP | r2scan+rvv10 | 600 | Sb1F5 | 13.246 | 42 | −53.87094 | 0.016 | 0.0086 |
| VASP | r2scan+rvv10 (spin) | 500 | Sb16F64 | 15.546 | 4 | −784.14553 |  | 0.1488 |
| VASP | r2scan+rvv10 | 600 | Sb16F64 | 15.097 | 3 | −783.97481 | 0.074 | 0.0081 |
| VASP | r2scan+rvv10 | 600 | Sb16F64 | 15.097 | 9 | −783.97653 | 0.058 | 0.0054 |
